# Thermal expansion and heat capacity: LiInAgAuI6, polymorph F2

The nominal charges in LiInAgAuI6 are Li +1, In +3, Ag +1, Au +1 and I -1.

Thermal expansion and heat capacity of polymorph F2, from harmonic phonons in the learned potential
Polymorph F2 is an ensemble of orderings. The values are for ordering F2-6 (P1, 40 atoms) and ordering F2-1 (Cm, 20 atoms), which stand for 87% and 13% of its weight at 300 K, each for itself and for any uncalculated orderings that are assigned to it. Its values are their averages with those weights, scaled to add up to one, at every temperature, and a spread is their weighted standard deviation. Each is a periodic ordering, so disorder within a crystal isn't included.
| At 300 K | Value | Error bar | The bar covers | Spread among orderings |
| --- | --- | --- | --- | --- |
| Volume expansion, first order (10⁻⁶/K) | 84.9 | ±48.7 | supercell, mesh and strain; the two theories; the potential against DFT | 4.3 |
| Grüneisen parameter, αBV/Cv | 0.99 | ±0.57 | supercell, mesh and strain; the two theories; the potential against DFT | 0.06 |
| Cp (J/(K mol of atoms)) | 25.26 | ±0.72 | supercell, mesh and strain; the expansion's bar | 0.11 |
| Vibrational entropy (J/(K mol of atoms)) | 52.40 | ±0.05 | supercell, mesh and strain; the potential against DFT | 0.06 |
| Static bulk modulus (GPa) | 12.9 | ±0.1 | supercell, mesh and strain; the potential against DFT | 0.1 |
| Cp (J/(g K)) | 0.213 | ±0.006 | supercell, mesh and strain; the expansion's bar | 0.001 |
| Debye temperature of the hot limit, from the mean square frequency (K) | 242 | not calculated | nothing | 0 |

Linear expansion of ordering F2-6 at 300 K, to first order (10⁻⁶/K)
| Run | Along a | Along b | Along c | Least principal value | Middle | Greatest |
| --- | --- | --- | --- | --- | --- | --- |
| Main | −0.2 | 16.0 | 82.2 | −40.3 | 16.9 | 106.6 |
| Repeated with other settings | 34.4 | 32.5 | 32.6 | −5.6 | 28.1 | 68.9 |

Against temperature
| T (K) | Volume expansion, first order (10⁻⁶/K) | Volume expansion, quasi-harmonic over volume (10⁻⁶/K) | Cp, first order (J/(g K)) | Bulk modulus, quasi-harmonic over volume (GPa) |
| --- | --- | --- | --- | --- |
| 100 | 74.7 | 93.5 | 0.173 | 11.6 |
| 200 | 82.7 | none | 0.202 | none |
| 300 | 84.9 | none | 0.213 | none |

Sources of the error bar on the first-order volume expansion of ordering F2-6, added in quadrature
| Source | Arithmetic | Change (10⁻⁶/K) |
| --- | --- | --- |
| supercell, mesh and strain | 91.41 − 83.22 | 8.19 |
| the two theories | (104.98 − 78.42) × 300/150 | 53.12 |
| the potential against DFT | 83.22 × (1.00²/1.03 − 1) | −2.42 |

Limits and warnings
Each error bar is the weighted mean of the orderings' own.
No bar covers anharmonicity beyond the quasi-harmonic level or the functional's error. The test against DFT enters only as overall ratios of the forces in a fixed cell, and strains nothing, so the potential's error can be far over these bars, most of all in the bulk modulus.
With the force constants interpolated between the supercell's own wave vectors, ordering F2-6 has imaginary modes down to 0.12i THz, which are left out of any sum that meets them. At q = (1/2, 1/2, 0) in the conventional cell's reciprocal axes, interpolation gives 0.11i THz, and a supercell that holds that wave vector gives 0.32 THz. So that mode is an artefact of the interpolation.
In ordering F2-6 65% of the rms force at 300 K isn't harmonic, so its values at that temperature and above are rough.
For Ag in ordering F2-6 53% of the rms force isn't harmonic at 100 K, so that element's motion is rough from there.
In ordering F2-1 44% of the rms force at 300 K isn't harmonic, so its values at that temperature and above are rough.
No separate long-range electric term is added to the phonons, so the splitting of longitudinal from transverse optical modes is missing at Γ and rough near it.
Values above room temperature assume that the phase survives.

Wall time and hardware
The relaxation and the phonons at rest, under strain and at each volume, with their tests, in the learned potential, for ordering F2-6 (40 atoms in the cell): 10 s on one H100 and 20 CPU cores, both shared with up to five other calculations.
The relaxation and the phonons at rest, under strain and at each volume, with their tests, in the learned potential, for ordering F2-1 (20 atoms in the cell): 6 s on one H100 and 20 CPU cores, both shared with up to five other calculations.
